# Phonons of PdS2Cl8 in DFT: Pd2SCl6

Calculated with VASP (r²SCAN+rVV10) and phonopy.

## The displacements

| Run | Atom | Displacement (Å) | Energy above the undisplaced cell (meV) | Restoring force over displacement (eV/Å²) | Electronic steps |
| --- | --- | --- | --- | --- | --- |
| 1 | S 1 | 0.0000 0.0200 0.0000 | 3.56 | 16.203 | 10 |
| 2 | S 1 | 0.0030 0.0099 −0.0171 | 3.17 | 17.300 | 10 |
| 3 | S 1 | −0.0174 −0.0098 −0.0000 | 2.04 | 9.630 | 10 |
| 4 | Cl 17 | 0.0000 0.0200 0.0000 | 0.07 | 2.885 | 10 |
| 5 | Cl 17 | 0.0030 0.0099 −0.0171 | 1.69 | 9.481 | 10 |
| 6 | Cl 17 | −0.0174 −0.0098 −0.0000 | 1.41 | 5.746 | 11 |
| 7 | Cl 25 | 0.0000 0.0200 0.0000 | 1.63 | 9.649 | 10 |
| 8 | Cl 25 | 0.0030 0.0099 −0.0171 | 0.44 | 2.707 | 10 |
| 9 | Cl 25 | −0.0174 −0.0098 −0.0000 | 1.26 | 4.945 | 11 |
| 10 | Cl 41 | 0.0000 0.0200 0.0000 | 1.14 | 5.379 | 10 |
| 11 | Cl 41 | 0.0030 0.0099 −0.0171 | 0.74 | 7.196 | 10 |
| 12 | Cl 41 | −0.0174 −0.0098 −0.0000 | 0.80 | 2.502 | 10 |
| 13 | Cl 57 | 0.0000 0.0200 0.0000 | 1.69 | 4.495 | 10 |
| 14 | Cl 57 | 0.0030 0.0099 −0.0171 | 2.22 | 7.087 | 10 |
| 15 | Cl 57 | −0.0174 −0.0098 −0.0000 | 0.06 | 2.340 | 11 |
| 16 | Pd 81 | 0.0000 0.0200 0.0000 | 3.31 | 16.503 | 10 |
| 17 | Pd 81 | 0.0030 0.0099 −0.0171 | 4.53 | 22.607 | 10 |
| 18 | Pd 81 | −0.0174 −0.0098 −0.0000 | 5.02 | 25.029 | 10 |
| 19 | S 1 | 0.0000 −0.0200 0.0000 | 2.82 | 15.527 | 10 |
| 20 | S 1 | −0.0030 −0.0099 0.0171 | 3.60 | 16.420 | 10 |
| 21 | S 1 | 0.0174 0.0098 0.0000 | 1.70 | 8.925 | 10 |
| 22 | Cl 17 | 0.0000 −0.0200 0.0000 | 1.12 | 2.929 | 10 |
| 23 | Cl 17 | −0.0030 −0.0099 0.0171 | 1.98 | 8.784 | 10 |
| 24 | Cl 17 | 0.0174 0.0098 0.0000 | 0.95 | 5.952 | 10 |
| 25 | Cl 25 | 0.0000 −0.0200 0.0000 | 2.14 | 8.996 | 10 |
| 26 | Cl 25 | −0.0030 −0.0099 0.0171 | 0.68 | 2.740 | 10 |
| 27 | Cl 25 | 0.0174 0.0098 0.0000 | 0.78 | 5.017 | 10 |
| 28 | Cl 41 | 0.0000 −0.0200 0.0000 | 1.04 | 5.320 | 10 |
| 29 | Cl 41 | −0.0030 −0.0099 0.0171 | 2.23 | 7.459 | 11 |
| 30 | Cl 41 | 0.0174 0.0098 0.0000 | 0.23 | 2.527 | 10 |
| 31 | Cl 57 | 0.0000 −0.0200 0.0000 | 0.17 | 4.640 | 10 |
| 32 | Cl 57 | −0.0030 −0.0099 0.0171 | 0.72 | 7.500 | 10 |
| 33 | Cl 57 | 0.0174 0.0098 0.0000 | 0.90 | 2.330 | 10 |
| 34 | Pd 81 | 0.0000 −0.0200 0.0000 | 3.31 | 16.505 | 10 |
| 35 | Pd 81 | −0.0030 −0.0099 0.0171 | 4.53 | 22.602 | 10 |
| 36 | Pd 81 | 0.0174 0.0098 0.0000 | 5.02 | 25.030 | 10 |

## The run that the report quotes

```
DAV:   4    -0.701595701338E+03    0.13023E-03   -0.79083E-02  1360   0.169E+00    0.486E-01
DAV:   5    -0.701592570046E+03    0.31313E-02   -0.12030E-02  1240   0.634E-01    0.232E-01
DAV:   6    -0.701592705224E+03   -0.13518E-03   -0.30891E-03  1384   0.154E-01    0.152E-01
DAV:   7    -0.701592685520E+03    0.19705E-04   -0.28747E-04  1360   0.100E-01    0.905E-02
DAV:   8    -0.701592692207E+03   -0.66873E-05   -0.11083E-04  1216   0.362E-02    0.181E-02
DAV:   9    -0.701592680867E+03    0.11340E-04   -0.12331E-05   872   0.165E-02    0.992E-03
DAV:  10    -0.701592679551E+03    0.13158E-05   -0.27631E-06   520   0.107E-02
   1 F= -.70159268E+03 E0= -.70159268E+03  d E =-.257413E-12
```

```
  FREE ENERGIE OF THE ION-ELECTRON SYSTEM (eV)
  ---------------------------------------------------
  free  energy   TOTEN  =      -701.59267955 eV

  energy  without entropy=     -701.59267955  energy(sigma->0) =     -701.59267955
 POSITION                                       TOTAL-FORCE (eV/Angst)
 -----------------------------------------------------------------------------------
     -6.44074      1.48260     -5.82081         0.016925     -0.015743     -0.022501
     -0.20847     15.51197     -5.80632         0.016154     -0.015559     -0.019828
     -6.44074      8.49729     -5.82081         0.016172     -0.015875     -0.023372
     -0.20847      8.49729     -5.80632         0.016795     -0.016780     -0.022127
     -5.38724     16.05411    -11.87603         0.090985     -0.008669     -0.017435
      0.84503     16.05411    -11.86154         0.017226      0.015654     -0.022073
     -5.38724      9.03942    -11.87603         0.017361      0.017452     -0.021389
      0.84503      9.03942    -11.86154         0.019109      0.017328     -0.022876
    -10.14906      5.53208     -6.33312        -0.017665      0.017375      0.021375
     -3.91679      5.53208     -6.31862        -0.017779      0.017636      0.024873
    -10.14906     -1.48260     -6.33312        -0.016910      0.017523      0.022200
     -3.91679     12.54676     -6.31862        -0.017161      0.016415      0.022601
    -11.20256      4.98994     -0.27790        -0.016489     -0.015693      0.023247
     -4.97029      4.98994     -0.26340        -0.016744     -0.017559      0.022670
    -11.20256     -2.02474     -0.27790         0.054841     -0.040089      0.026900
     -4.97029     -2.02474     -0.26340        -0.014905     -0.015871      0.021848
     -8.56515      2.77397    -10.36658         0.070625      0.079236     -0.061134
     -2.33289     16.80334    -10.35209        -0.001246      0.025666      0.005855
     -8.56515      9.78865    -10.36658        -0.000435      0.026595      0.004606
     -2.33289      9.78865    -10.35209        -0.001298      0.025238      0.005208
     -6.97114      6.28131     -7.84257         0.002448      0.025814     -0.005895
     -0.73887      6.28131     -7.82807         0.000731      0.025475     -0.004721
     -6.97114     13.29599     -7.84257         0.001545      0.025325     -0.005918
     -0.73887     13.29599     -7.82807         0.000951      0.025310     -0.005021
     -7.79245      0.51243     -1.04960         0.005530      0.013440      0.000481
     -1.56018      0.51243     -1.03511         0.005649      0.014056      0.002069
     -7.79245      7.52711     -1.04960        -0.006527      0.026621      0.007856
     -1.56018      7.52711     -1.03511         0.005901      0.014212      0.002122
     -9.85085      4.01977     -5.04911        -0.005447      0.013496     -0.001683
     -3.61858      4.01977     -5.03461        -0.005813      0.013905     -0.002287
     -9.85085     -2.99491     -5.04911        -0.006559      0.013072     -0.001258
     -3.61858     11.03445     -5.03461        -0.005818      0.013370     -0.001610
     -8.79734      6.50225    -11.10433        -0.017772     -0.000803      0.004472
     -2.56508      6.50225    -11.08983        -0.005981     -0.013351     -0.001460
     -8.79734     13.51694    -11.10433        -0.005880     -0.014028     -0.003095
     -2.56508     13.51694    -11.08983        -0.005759     -0.013220     -0.001404
     -6.73895      2.99491     -7.10482         0.004927     -0.014308      0.002195
     -0.50668     17.02428     -7.09033         0.005726     -0.013458      0.001186
     -6.73895     10.00959     -7.10482         0.006043     -0.013927      0.001751
     -0.50668     10.00959     -7.09033         0.005712     -0.013993      0.001888
     -9.88013      4.64869     -8.10188         0.019854     -0.004036     -0.041437
     -3.64786      4.64869     -8.08738         0.018854     -0.004100     -0.043915
     -9.88013     11.66338     -8.10188         0.018198     -0.003035     -0.041999
     -3.64786     11.66338     -8.08738         0.017899     -0.003240     -0.042190
     -5.65616     15.17072    -10.10727        -0.027650      0.004750      0.034098
      0.57610     15.17072    -10.09278        -0.017927     -0.002577      0.041382
     -5.65616      8.15604    -10.10727        -0.018068     -0.002795      0.042409
      0.57610      8.15604    -10.09278        -0.017752     -0.002806      0.041778
     -6.70967      2.36599     -4.05205        -0.017751      0.002969      0.041865
     -0.47740      2.36599     -4.03756        -0.016918      0.001882      0.040007
     -6.70967      9.38067     -4.05205        -0.016079      0.001986      0.042484
     -0.47740      9.38067     -4.03756        -0.017896      0.002796      0.041739
    -10.93363      5.87333     -2.04666         0.017820      0.003082     -0.041269
     -4.70136      5.87333     -2.03216         0.017718      0.003444     -0.042534
    -10.93363     -1.14135     -2.04666         0.008356      0.010597     -0.049747
     -4.70136     -1.14135     -2.03216         0.017933      0.003222     -0.042122
     -9.63209      1.17601     -7.56462        -0.002371     -0.039151      0.023029
     -3.39982     15.20538     -7.55012        -0.003664     -0.036876      0.020821
     -9.63209      8.19069     -7.56462        -0.002865     -0.037463      0.021876
     -3.39982      8.19069     -7.55012        -0.003358     -0.037529      0.021269
     -5.90421      4.68335    -10.64454         0.090093      0.045265      0.050255
      0.32806     18.71272    -10.63004         0.002889     -0.037721     -0.021687
     -5.90421     11.69804    -10.64454         0.003487     -0.037381     -0.021125
      0.32806     11.69804    -10.63004         0.003033     -0.037701     -0.022195
     -6.95771      5.83867     -4.58931         0.003221      0.037721     -0.021041
     -0.72544      5.83867     -4.57482         0.002543      0.038310     -0.022137
     -6.95771     -1.17601     -4.58931         0.003701      0.036011     -0.019883
     -0.72544     12.85335     -4.57482         0.002862      0.037653     -0.021673
    -10.68559      2.33133     -1.50940        -0.002398      0.037973      0.022016
     -4.45332      2.33133     -1.49490        -0.003426      0.037458      0.021183
    -10.68559     -4.68335     -1.50940         0.078643      0.115256      0.086563
     -4.45332      9.34601     -1.49490        -0.003279      0.037504      0.020671
     -9.61866      0.73337     -4.31136        -0.000428     -0.025500      0.004186
     -3.38639      0.73337     -4.29687        -0.001257     -0.025418      0.005176
     -9.61866      7.74805     -4.31136         0.000426     -0.025033      0.004257
     -3.38639      7.74805     -4.29687        -0.001063     -0.025573      0.004885
     -8.02464      4.24071     -1.78735         0.001400     -0.024263     -0.005204
     -1.79237      4.24071     -1.77285         0.000954     -0.025139     -0.004178
     -8.02464     -2.77397     -1.78735         0.076329      0.030694     -0.076705
     -1.79237     11.25540     -1.77285         0.000892     -0.025567     -0.004821
     -9.33097     -3.49753     -0.02170        -0.424864     -0.265731     -0.005342
     -3.11613     10.52202     -0.00725         0.001080     -0.000252      0.000072
     -9.34840      3.50734     -0.02175        -0.002326      0.000032     -0.000073
     -3.11613      3.50734     -0.00725         0.001099     -0.000206      0.000144
     -8.29490      0.00000     -6.07697        -0.002028      0.000978     -0.000295
     -2.06263     14.02937     -6.06247         0.000983     -0.000382      0.000020
     -8.29490      7.01468     -6.07697        -0.003106     -0.001070      0.001061
     -2.06263      7.01468     -6.06247         0.001040     -0.000334      0.000013
 -----------------------------------------------------------------------------------
    total drift:                               -0.000821      0.000771     -0.000223
```

## Frequencies at the wave vectors that the supercell holds, in THz

(0.500, 0.000, 0.000): 0.68 1.16 1.21 1.28 1.48 1.53 1.61 1.71 1.78 1.97 1.99 2.05 2.09 2.16 2.30 2.30 2.39 2.49 2.54 2.59 3.45 3.48 3.53 3.57 3.62 3.71 3.76 3.88 4.40 4.49 4.49 4.51 4.82 4.82 4.86 4.92 4.94 4.96 5.26 5.42 5.46 5.63 6.84 6.91 7.17 7.19 8.39 8.43 8.58 8.59 8.72 8.84 9.38 9.43 10.51 10.64 10.81 11.05 14.43 14.45 14.59 14.65 14.82 15.00 15.01 15.05

(−0.250, 0.500, 0.500): 1.14 1.14 1.41 1.41 1.51 1.51 1.63 1.63 1.84 1.84 2.09 2.09 2.18 2.18 2.40 2.40 2.48 2.48 2.70 2.70 3.43 3.43 3.56 3.56 3.66 3.66 3.80 3.80 4.27 4.27 4.41 4.41 4.88 4.88 4.92 4.92 4.97 4.97 5.34 5.34 5.57 5.57 6.89 6.89 7.15 7.15 8.30 8.30 8.53 8.53 8.75 8.75 9.41 9.41 10.59 10.59 10.90 10.90 14.49 14.49 14.70 14.70 14.91 14.91 15.08 15.08

Further known sources of error: the phonons' missing dipole–dipole term.
